# A search under pressure: Sr2Eu2MnMo12Pb7O36

DFT here is VASP in r²SCAN+rVV10.

Eu2MoO6 at 12 GPa, as DFT relaxed it:
P-1; a 5.960, b 6.548, c 6.855, α 96.1, β 114.4, γ 114.9
Eu 2i 0.573 0.891 0.726
Eu 2i 0.216 0.264 0.743
Mo 2i 0.036 0.372 0.181
O 2i 0.881 0.310 0.826
O 2i 0.059 0.942 0.856
O 2i 0.204 0.482 0.483
O 2i 0.349 0.730 0.931
O 2i 0.272 0.019 0.533
O 2i 0.345 0.411 0.146
Eu has 8 O at 2.26–2.61 Å; Mo has 6 O at 1.78–2.14 Å.

VASP's OSZICAR for Eu2MoO6 at 12 GPa, and the stress from its OUTCAR, to which the script adds a correction for the finite basis (the Pulay stress):
       N       E                     dE             d eps       ncg     rms          rms(c)
DAV:   1    -0.328987705559E+03   -0.32899E+03   -0.23745E-04 36870   0.367E-02    0.465E-02
DAV:   2    -0.328987705622E+03   -0.62893E-07   -0.14554E-05 21510   0.242E-02    0.379E-02
DAV:   3    -0.328987704190E+03    0.14323E-05   -0.70426E-06 18070   0.398E-02    0.253E-02
DAV:   4    -0.328987704462E+03   -0.27234E-06   -0.25117E-06 17520   0.101E-02    0.152E-02
DAV:   5    -0.328987704517E+03   -0.54279E-07   -0.15229E-06 16260   0.139E-02
   1 F= -.32898770E+03 E0= -.32898770E+03  d E =-.420229E-11  mag=    24.0000
  in kB     112.47441   112.91519   112.42847     0.25647     0.38751    -0.08954
  external pressure =      112.61 kB  Pullay stress =        0.00 kB

EuMnO3 at 12 GPa, as DFT relaxed it:
Pnma; a 5.289, b 7.498, c 5.322, α 90.0, β 90.0, γ 90.0
Eu 4c 0.475 0.750 0.003
Mn 4a 0.500 0.500 0.500
O 8d 0.781 0.469 0.719
O 4c 0.994 0.250 0.060
Eu has 9 O at 2.36–2.82 Å; Mn has 6 O at 1.90 Å.

VASP's OSZICAR for EuMnO3 at 12 GPa, and the stress from its OUTCAR, to which the script adds a correction for the finite basis (the Pulay stress):
       N       E                     dE             d eps       ncg     rms          rms(c)
DAV:   1     0.420293270828E+04    0.42029E+04   -0.88678E+04 39840   0.246E+03
DAV:   2     0.608227895913E+03   -0.35947E+04   -0.31960E+04 37905   0.966E+02
DAV:   3    -0.312525585504E+03   -0.92075E+03   -0.83007E+03 57945   0.469E+02
DAV:   4    -0.436962506615E+03   -0.12444E+03   -0.11645E+03 62655   0.199E+02
DAV:   5    -0.441741078099E+03   -0.47786E+01   -0.46557E+01 61545   0.365E+01
DAV:   6    -0.442066116255E+03   -0.32504E+00   -0.32161E+00 63285   0.817E+00    0.107E+02
DAV:   7    -0.345529796150E+03    0.96536E+02   -0.94000E+01 53595   0.128E+02    0.565E+01
DAV:   8    -0.350440958696E+03   -0.49112E+01   -0.31214E+01 60390   0.480E+01    0.598E+01
DAV:   9    -0.347427547099E+03    0.30134E+01   -0.91111E+00 59610   0.420E+01    0.657E+01
DAV:  10    -0.351057195176E+03   -0.36296E+01   -0.23997E+00 60315   0.199E+01    0.839E+01
DAV:  11    -0.346380663912E+03    0.46765E+01   -0.89004E+00 54045   0.582E+01    0.472E+01
DAV:  12    -0.345650411543E+03    0.73025E+00   -0.33175E+00 55980   0.319E+01    0.224E+01
DAV:  13    -0.345997308525E+03   -0.34690E+00   -0.78444E-01 60945   0.956E+00    0.170E+01
DAV:  14    -0.345776100276E+03    0.22121E+00   -0.19540E+00 58650   0.130E+01    0.108E+01
DAV:  15    -0.345946107250E+03   -0.17001E+00   -0.27669E-01 61440   0.278E+00    0.955E+00
DAV:  16    -0.345885447916E+03    0.60659E-01   -0.10008E-01 62430   0.244E+00    0.708E+00
DAV:  17    -0.345833364506E+03    0.52083E-01   -0.10400E-01 60450   0.366E+00    0.427E+00
DAV:  18    -0.345850905036E+03   -0.17541E-01   -0.57657E-02 62955   0.226E+00    0.463E+00
DAV:  19    -0.345849876315E+03    0.10287E-02   -0.23068E-02 62820   0.123E+00    0.361E+00
DAV:  20    -0.345857433974E+03   -0.75577E-02   -0.12583E-02 61785   0.102E+00    0.258E+00
DAV:  21    -0.345852773300E+03    0.46607E-02   -0.71929E-03 62010   0.783E-01    0.154E+00
DAV:  22    -0.345854188329E+03   -0.14150E-02   -0.36589E-03 63180   0.446E-01    0.125E+00
DAV:  23    -0.345854276927E+03   -0.88597E-04   -0.50127E-03 60945   0.682E-01    0.843E-01
DAV:  24    -0.345854340753E+03   -0.63826E-04   -0.21422E-03 62925   0.445E-01    0.423E-01
DAV:  25    -0.345854372313E+03   -0.31561E-04   -0.81464E-04 61530   0.158E-01    0.269E-01
DAV:  26    -0.345854418996E+03   -0.46682E-04   -0.35005E-04 62685   0.863E-02    0.288E-01
DAV:  27    -0.345854473300E+03   -0.54304E-04   -0.22205E-04 61980   0.729E-02    0.305E-01
DAV:  28    -0.345854456845E+03    0.16455E-04   -0.22913E-04 56430   0.137E-01    0.177E-01
DAV:  29    -0.345854512877E+03   -0.56033E-04   -0.18969E-04 56970   0.993E-02    0.506E-02
DAV:  30    -0.345854557430E+03   -0.44553E-04   -0.76859E-05 49020   0.494E-02    0.683E-02
DAV:  31    -0.345854571910E+03   -0.14480E-04   -0.27668E-05 34155   0.349E-02    0.632E-02
DAV:  32    -0.345854582181E+03   -0.10271E-04   -0.26048E-05 39060   0.470E-02    0.190E-02
DAV:  33    -0.345854586628E+03   -0.44471E-05   -0.15349E-05 29700   0.309E-02
   1 F= -.34585459E+03 E0= -.34580092E+03  d E =-.107332E+00  mag=    40.0000
  in kB     103.89281   110.01269   103.15958     0.00000     0.00000     0.00000
  external pressure =      105.69 kB  Pullay stress =        0.00 kB

PbO at 12 GPa, as DFT relaxed it:
Pbcm; a 5.426, b 4.995, c 4.637, α 90.0, β 90.0, γ 90.0
Pb 4d 0.755 0.506 0.750
O 4d 0.648 0.070 0.750
Pb has 4 O at 2.21–2.42 Å.

VASP's OSZICAR for PbO at 12 GPa, and the stress from its OUTCAR, to which the script adds a correction for the finite basis (the Pulay stress):
       N       E                     dE             d eps       ncg     rms          rms(c)
DAV:   1    -0.254622322071E+03   -0.25462E+03   -0.19474E+00  4992   0.176E+01    0.119E+00
DAV:   2    -0.254614291301E+03    0.80308E-02   -0.14753E-01  6416   0.481E+00    0.546E-01
DAV:   3    -0.254613905272E+03    0.38603E-03   -0.12175E-02  5360   0.827E-01    0.286E-01
DAV:   4    -0.254614501679E+03   -0.59641E-03   -0.29671E-03  5616   0.498E-01    0.925E-02
DAV:   5    -0.254614577728E+03   -0.76049E-04   -0.72239E-04  6064   0.264E-01    0.474E-02
DAV:   6    -0.254614544075E+03    0.33653E-04   -0.91613E-05  5408   0.112E-01    0.141E-02
DAV:   7    -0.254614545701E+03   -0.16261E-05   -0.14650E-05  5408   0.235E-02
   1 F= -.25461455E+03 E0= -.25461455E+03  d E =-.294874E-49
  in kB     118.04888   117.56323   117.87599     0.00000     0.00000     0.00000
  external pressure =      117.83 kB  Pullay stress =        0.00 kB

MoPbO3 at 12 GPa, as DFT relaxed it:
Pm-3m; a 3.921, b 3.921, c 3.921, α 90.0, β 90.0, γ 90.0
Mo 1b 0.500 0.500 0.500
Pb 1a 0.000 0.000 0.000
O 3c 0.500 0.500 0.000
Mo has 6 O at 1.96 Å; Pb has 12 O at 2.77 Å.

VASP's OSZICAR for MoPbO3 at 12 GPa, and the stress from its OUTCAR, to which the script adds a correction for the finite basis (the Pulay stress):
       N       E                     dE             d eps       ncg     rms          rms(c)
DAV:   1     0.642091139178E+03    0.64209E+03   -0.26571E+04  8512   0.226E+03
DAV:   2    -0.344054957283E+02   -0.67650E+03   -0.61514E+03  8480   0.896E+02
DAV:   3    -0.128751361275E+03   -0.94346E+02   -0.90772E+02  8400   0.311E+02
DAV:   4    -0.135056383916E+03   -0.63050E+01   -0.62770E+01  8560   0.949E+01
DAV:   5    -0.135545676358E+03   -0.48929E+00   -0.48916E+00  8784   0.217E+01
DAV:   6    -0.135563771645E+03   -0.18095E-01   -0.18095E-01  9920   0.398E+00    0.202E+01
DAV:   7    -0.109275543200E+03    0.26288E+02   -0.62179E+00  9080   0.400E+01    0.934E+00
DAV:   8    -0.107905046072E+03    0.13705E+01   -0.51616E+00 10288   0.220E+01    0.479E+00
DAV:   9    -0.108050434956E+03   -0.14539E+00   -0.30577E-01  8144   0.502E+00    0.440E+00
DAV:  10    -0.108115944065E+03   -0.65509E-01   -0.16869E-01  8672   0.525E+00    0.117E+00
DAV:  11    -0.108135119787E+03   -0.19176E-01   -0.28506E-02  8200   0.136E+00    0.559E-01
DAV:  12    -0.108136187179E+03   -0.10674E-02   -0.65047E-03  9512   0.121E+00    0.286E-01
DAV:  13    -0.108136508554E+03   -0.32138E-03   -0.12021E-03  9216   0.420E-01    0.158E-01
DAV:  14    -0.108136733478E+03   -0.22492E-03   -0.27051E-04 10024   0.230E-01    0.859E-02
DAV:  15    -0.108136800155E+03   -0.66677E-04   -0.92772E-05  7680   0.808E-02    0.187E-02
DAV:  16    -0.108136811454E+03   -0.11299E-04   -0.22248E-05  9384   0.568E-02    0.112E-02
DAV:  17    -0.108136813666E+03   -0.22119E-05   -0.17373E-06  5288   0.119E-02    0.647E-03
DAV:  18    -0.108136815081E+03   -0.14152E-05   -0.86705E-07  4576   0.839E-03
   1 F= -.10813682E+03 E0= -.10813065E+03  d E =-.123316E-01  mag=     0.2404
  in kB     111.64104   111.64104   111.64104    -0.00000    -0.00000     0.00000
  external pressure =      111.64 kB  Pullay stress =        0.00 kB

SrMo5O8 at 12 GPa, as DFT relaxed it:
P21/c; a 7.414, b 8.970, c 9.766, α 90.0, β 109.3, γ 90.0
Sr 4e 0.748 0.503 0.041
Mo 4e 0.108 0.886 0.982
Mo 4e 0.881 0.883 0.181
Mo 4e 0.676 0.873 0.886
Mo 4e 0.312 0.870 0.798
Mo 4e 0.497 0.876 0.086
O 4e 0.895 0.003 0.344
O 4e 0.502 0.780 0.434
O 4e 0.492 0.003 0.732
O 4e 0.901 0.750 0.518
O 4e 0.296 0.755 0.615
O 4e 0.701 0.758 0.713
O 4e 0.101 0.759 0.325
O 4e 0.881 0.000 0.828
Sr has 10 O at 2.51–2.81 Å; Mo has 4 or 5 O at 1.90–2.12 Å; Mo–Mo contacts of 2.55–2.79 Å.

VASP's OSZICAR for SrMo5O8 at 12 GPa, and the stress from its OUTCAR, to which the script adds a correction for the finite basis (the Pulay stress):
       N       E                     dE             d eps       ncg     rms          rms(c)
DAV:   1    -0.920144787720E+03   -0.92014E+03   -0.14966E+01 13821   0.183E+01    0.191E+01
DAV:   2    -0.919657982676E+03    0.48681E+00   -0.59443E+00 14667   0.180E+01    0.115E+01
DAV:   3    -0.919126305331E+03    0.53168E+00   -0.19080E+00 14541   0.105E+01    0.715E+00
DAV:   4    -0.918978981109E+03    0.14732E+00   -0.56778E-01 14109   0.553E+00    0.173E+00
DAV:   5    -0.918960762636E+03    0.18218E-01   -0.16801E-01 14163   0.319E+00    0.869E-01
DAV:   6    -0.918959794459E+03    0.96818E-03   -0.46337E-02 14091   0.125E+00    0.373E-01
DAV:   7    -0.918960931484E+03   -0.11370E-02   -0.60394E-03 14469   0.323E-01    0.301E-01
DAV:   8    -0.918961133531E+03   -0.20205E-03   -0.73665E-04 14766   0.163E-01    0.147E-01
DAV:   9    -0.918961153849E+03   -0.20317E-04   -0.26109E-04 12624   0.122E-01    0.583E-02
DAV:  10    -0.918961118193E+03    0.35656E-04   -0.67504E-05  8610   0.755E-02    0.273E-02
DAV:  11    -0.918961122020E+03   -0.38271E-05   -0.23561E-05  6693   0.269E-02
   1 F= -.91896112E+03 E0= -.91896112E+03  d E =-.241487E-10
  in kB     112.69406   115.09190   114.02152     0.00000     0.00000    -0.83508
  external pressure =      113.94 kB  Pullay stress =        0.00 kB

SrMoO4 at 12 GPa, as DFT relaxed it:
I41/a (origin choice 1); a 5.219, b 5.219, c 11.264, α 90.0, β 90.0, γ 90.0
Sr 4b 0.500 0.500 0.000
Mo 4a 0.000 0.000 0.000
O 16f 0.234 0.657 0.163
Sr has 8 O at 2.45–2.47 Å; Mo has 4 O at 1.76 Å.

VASP's OSZICAR for SrMoO4 at 12 GPa, and the stress from its OUTCAR, to which the script adds a correction for the finite basis (the Pulay stress):
       N       E                     dE             d eps       ncg     rms          rms(c)
DAV:   1    -0.171605572125E+03   -0.17161E+03   -0.24914E+00  7329   0.147E+01    0.169E+01
DAV:   2    -0.171611182131E+03   -0.56100E-02   -0.76412E-02  8228   0.204E+00    0.998E+00
DAV:   3    -0.171614644404E+03   -0.34623E-02   -0.41080E-02  8153   0.154E+00    0.124E+00
DAV:   4    -0.171610661924E+03    0.39825E-02   -0.70826E-03  8436   0.995E-01    0.301E-01
DAV:   5    -0.171610615973E+03    0.45951E-04   -0.15413E-03  7996   0.239E-01    0.350E-01
DAV:   6    -0.171610627108E+03   -0.11135E-04   -0.11608E-04  8684   0.777E-02    0.501E-02
DAV:   7    -0.171610625725E+03    0.13830E-05   -0.65242E-06  4924   0.334E-02
   1 F= -.17161063E+03 E0= -.17161063E+03  d E =-.666846E-14
  in kB     116.70420   116.70420   116.54395     0.00024     0.00000    -0.00000
  external pressure =      116.65 kB  Pullay stress =        0.00 kB
